# Charges and bonding: Ca3Sc2P4O16, polymorph S9

Calculated with VASP (r²SCAN+rVV10, r²SCAN and HSE06).

The nominal charges in Ca3Sc2P4O16 are Ca +2, Sc +3, P +5 and O -2.

Charges and bonding of Ca3Sc2P4O16 in polymorph S9
Structure: S9 (P1), 50 atoms
Method: Bader basins of the density in r²SCAN with rVV10, by critic2

Bader charges (e) and basin volumes (Å³), as each element's mean (± is the change with lighter settings and to HSE06, and at least 0.01)
Ca: +1.64 ± 0.02, nominal charge +2, volume 12.4, sites from +1.63 to +1.66
Sc: +2.20 ± 0.05, nominal charge +3, volume 8.5, sites from +2.19 to +2.21
P: +3.74 ± 0.02, nominal charge +5, volume 3.0, sites from +3.73 to +3.76
O: -1.52 ± 0.01, nominal charge -2, volume 15.8, sites from -1.55 to -1.49
Nominal charges are assumed with the formula, for every polymorph alike, and need not be this structure's oxidation states

Hirshfeld charges (e), as each element's mean
Ca +0.42, Sc +0.61, P +0.47, O -0.27

Least density on the line between neighbours (e/Å³), as a mean, with their mean distance and the ELF there
P–O: 1.50 at 1.54 Å, ELF 0.79
Sc–O: 0.47 at 2.10 Å, ELF 0.12
Ca–O: 0.25 at 2.38 Å, ELF 0.07

Range of the smooth density's electrostatic energy at the nuclei, among each element's sites (eV; not core levels: no exchange, correlation or one-centre terms)
Ca 1.27, Sc 0.68, P 0.47, O 1.06

Wall time and hardware
Rough PBE steps, only to start the orbitals (for the charges), in VASP at 600 eV, 50 atoms of S9 (P1), 5 k-points, 216 bands: 147 s on 16 CPU cores (AMD EPYC)
r²SCAN+rVV10, self-consistent (for the charges), in VASP at 600 eV, 50 atoms of S9 (P1), 5 k-points, 216 bands: 222 s on 16 CPU cores (AMD EPYC)
r²SCAN+rVV10, ELF of converged orbitals (for the charges), in VASP at 600 eV, 50 atoms of S9 (P1), 5 k-points, 216 bands: 10 s on 16 CPU cores (AMD EPYC)
Rough PBE steps, only to start the orbitals (for the charges' error bars), in VASP at 500 eV, 50 atoms of S9 (P1), 4 k-points, 213 bands: 73 s on 16 CPU cores (AMD EPYC)
r²SCAN, self-consistent (for the charges' error bars), in VASP at 500 eV, 50 atoms of S9 (P1), 4 k-points, 213 bands: 95 s on 16 CPU cores (AMD EPYC)
HSE06, self-consistent from converged r²SCAN orbitals (for the charges' error bars), in VASP at 500 eV, 50 atoms of S9 (P1), 4 k-points, 200 bands: 1410 s on 16 CPU cores (AMD EPYC)
Bader basins in critic2, 50 atoms of S9 (P1), grid 96×96×240: 11.1 s with 16 CPU threads (AMD EPYC)
Hirshfeld charges in critic2, 50 atoms of S9 (P1), grid 96×96×240: 17.3 s with 16 CPU threads (AMD EPYC)
